# Inelastic neutron scattering: KRbTa3AuO9, polymorph S91

The nominal charges in KRbTa3AuO9 are K +1, Rb +1, Ta +5, Au +1 and O -2.

Inelastic neutron scattering of polymorph S91: peaks of a powder's coherent one-phonon spectrum at 20 K, from the learned potential's phonons, averaged over Q from 2 to 10 1/Å
A peak is a bin, 1.31 meV wide, that stands over three combined standard errors above the dip between it and any higher one. The search starts after the first bin that lies wholly above 0.1 THz, and at most the ten highest are listed.
| Energy (meV) | THz | S (fm² per meV and atom) | Standard error of S over ten batches of directions |
| --- | --- | --- | --- |
| 4.6 | 1.11 | 0.1284 | ±0.0014 |
| 12.5 | 3.02 | 0.0921 | ±0.0015 |
| 23.0 | 5.56 | 0.0598 | ±0.0006 |
| 26.9 | 6.51 | 0.0506 | ±0.0006 |
| 30.9 | 7.46 | 0.0547 | ±0.0009 |
| 33.5 | 8.10 | 0.0533 | ±0.0009 |
| 37.4 | 9.05 | 0.0582 | ±0.0007 |
| 47.9 | 11.59 | 0.0344 | ±0.0006 |
| 50.6 | 12.23 | 0.0311 | ±0.0006 |
| 66.3 | 16.04 | 0.0282 | ±0.0005 |

Limits and warnings
The bars cover the sampling alone. Incoherent scattering, absorption, scattering by several phonons and the modes' widths are left out, as is which Q and E an instrument can reach.
No separate long-range electric term is added to the phonons, so the splitting of longitudinal from transverse optical modes is missing at Γ and rough near it.

Wall time and hardware
The phonons, the pair distributions and the neutron spectra together, in the learned potential, for S91 (60 atoms in the cell): 122 s on one H100 and 20 CPU cores, both shared with up to five other calculations.
